# Phonons of CaAl2S4 in DFT: CaAlSClO

Calculated with VASP (r²SCAN+rVV10) and phonopy.

## The displacements

| Run | Atom | Displacement (Å) | Energy above the undisplaced cell (meV) | Restoring force over displacement (eV/Å²) | Electronic steps |
| --- | --- | --- | --- | --- | --- |
| 1 | Al 1 | 0.0103 0.0171 0.0000 | 3.24 | 15.275 | 9 |
| 2 | Al 1 | −0.0103 0.0171 0.0000 | 2.47 | 12.335 | 9 |
| 3 | Al 1 | 0.0103 0.0000 0.0171 | 2.58 | 12.854 | 9 |
| 4 | Al 9 | 0.0103 0.0171 0.0000 | 2.97 | 16.285 | 9 |
| 5 | Al 9 | −0.0103 0.0171 0.0000 | 2.17 | 12.184 | 9 |
| 6 | Al 9 | 0.0103 0.0000 0.0171 | 2.55 | 12.513 | 9 |
| 7 | S 17 | 0.0103 0.0171 0.0000 | 1.75 | 10.244 | 12 |
| 8 | S 17 | −0.0103 0.0171 0.0000 | 2.65 | 12.684 | 9 |
| 9 | S 17 | 0.0103 0.0000 0.0171 | 1.20 | 6.714 | 12 |
| 10 | S 25 | 0.0103 0.0171 0.0000 | 0.99 | 5.425 | 9 |
| 11 | S 25 | −0.0103 0.0171 0.0000 | 0.86 | 5.427 | 9 |
| 12 | S 25 | 0.0103 0.0000 0.0171 | 2.72 | 13.273 | 9 |
| 13 | S 33 | 0.0103 0.0171 0.0000 | 0.90 | 4.973 | 9 |
| 14 | S 33 | −0.0103 0.0171 0.0000 | 1.65 | 9.429 | 9 |
| 15 | S 33 | 0.0103 0.0000 0.0171 | 2.38 | 12.301 | 9 |
| 16 | S 41 | 0.0103 0.0171 0.0000 | 3.24 | 15.411 | 9 |
| 17 | S 41 | −0.0103 0.0171 0.0000 | 2.18 | 12.977 | 9 |
| 18 | S 41 | 0.0103 0.0000 0.0171 | 1.18 | 5.060 | 12 |
| 19 | Ca 49 | 0.0103 0.0000 0.0171 | 0.78 | 3.678 | 9 |
| 20 | Ca 49 | 0.0103 0.0171 0.0000 | 0.58 | 2.897 | 12 |
| 21 | Ca 53 | 0.0130 0.0107 0.0108 | 0.66 | 3.289 | 12 |
| 22 | Ca 55 | 0.0130 0.0107 0.0108 | 0.66 | 3.263 | 9 |
| 23 | Al 1 | −0.0103 −0.0171 0.0000 | 3.05 | 16.176 | 12 |
| 24 | Al 1 | 0.0103 −0.0171 0.0000 | 2.30 | 11.438 | 9 |
| 25 | Al 1 | −0.0103 0.0000 −0.0171 | 2.40 | 11.995 | 12 |
| 26 | Al 9 | −0.0103 −0.0171 0.0000 | 3.57 | 16.341 | 9 |
| 27 | Al 9 | 0.0103 −0.0171 0.0000 | 2.53 | 11.249 | 9 |
| 28 | Al 9 | −0.0103 0.0000 −0.0171 | 2.57 | 12.959 | 9 |
| 29 | S 17 | −0.0103 −0.0171 0.0000 | 2.33 | 10.096 | 9 |
| 30 | S 17 | 0.0103 −0.0171 0.0000 | 2.28 | 11.909 | 9 |
| 31 | S 17 | −0.0103 0.0000 −0.0171 | 1.51 | 6.766 | 9 |
| 32 | S 25 | −0.0103 −0.0171 0.0000 | 1.20 | 5.432 | 9 |
| 33 | S 25 | 0.0103 −0.0171 0.0000 | 1.32 | 5.424 | 9 |
| 34 | S 25 | −0.0103 0.0000 −0.0171 | 2.46 | 12.578 | 12 |
| 35 | S 33 | −0.0103 −0.0171 0.0000 | 1.11 | 4.987 | 9 |
| 36 | S 33 | 0.0103 −0.0171 0.0000 | 2.14 | 9.419 | 9 |
| 37 | S 33 | −0.0103 0.0000 −0.0171 | 2.46 | 11.835 | 9 |
| 38 | S 41 | −0.0103 −0.0171 0.0000 | 3.08 | 16.135 | 12 |
| 39 | S 41 | 0.0103 −0.0171 0.0000 | 2.85 | 12.137 | 9 |
| 40 | S 41 | −0.0103 0.0000 −0.0171 | 0.81 | 4.846 | 9 |
| 41 | Ca 49 | −0.0103 0.0000 −0.0171 | 0.71 | 3.708 | 9 |
| 42 | Ca 53 | −0.0130 −0.0107 −0.0108 | 0.66 | 3.303 | 12 |
| 43 | Ca 55 | −0.0130 −0.0107 −0.0108 | 0.66 | 3.250 | 9 |
| 44 | Ca 49 | −0.0103 −0.0171 0.0000 | 0.58 | 2.893 | 9 |

## The run that the report quotes

```
DAV:   6    -0.542891721147E+03   -0.20517E-03   -0.22169E-04   680   0.469E-02    0.107E-01
DAV:   7    -0.542891711975E+03    0.91720E-05   -0.52522E-05   744   0.242E-02    0.576E-02
DAV:   8    -0.542891760617E+03   -0.48643E-04   -0.65504E-06   464   0.927E-03    0.957E-03
DAV:   9    -0.542891758821E+03    0.17967E-05   -0.11382E-06   360   0.640E-03    0.885E-03
DAV:  10    -0.542891761964E+03   -0.31431E-05   -0.57125E-07   344   0.410E-03    0.496E-03
DAV:  11    -0.542891765128E+03   -0.31645E-05   -0.37084E-07   320   0.374E-03    0.138E-03
DAV:  12    -0.542891765898E+03   -0.76933E-06   -0.20955E-07   320   0.264E-03
   1 F= -.54289177E+03 E0= -.54289177E+03  d E =-.321033E-20
```

```
  FREE ENERGIE OF THE ION-ELECTRON SYSTEM (eV)
  ---------------------------------------------------
  free  energy   TOTEN  =      -542.89176590 eV

  energy  without entropy=     -542.89176590  energy(sigma->0) =     -542.89176590
 POSITION                                       TOTAL-FORCE (eV/Angst)
 -----------------------------------------------------------------------------------
      6.04436     17.24414      7.51214        -0.003817     -0.000832      0.001871
      0.02465      2.71894      2.51948        -0.004318      0.005097     -0.002396
     -0.02466     17.24414      2.51948         0.006098     -0.006337     -0.002238
      5.99505      2.71894      7.51214        -0.115692     -0.123297      0.002860
      2.98519      7.70972      7.53529         0.005410      0.008663     -0.001855
     -3.03450     12.25337      2.49633         0.004357     -0.006295      0.001986
      3.03451      7.70972      2.49633        -0.006104      0.006503      0.002905
      9.05420     12.25337      7.53529         0.002196     -0.005347     -0.001960
      5.52473     13.55459      7.52570         0.004915      0.011011     -0.002733
     -0.49497      6.40850      2.50592         0.003358     -0.015998      0.002630
      0.49497     13.55459      2.50592        -0.003201      0.012493      0.003237
      6.51467      6.40850      7.52570         0.015062     -0.087791     -0.003449
      3.50482     11.39927      7.52173        -0.012651     -0.013648      0.002661
     -2.51488      8.56382      2.50989        -0.003335      0.016444     -0.003419
      2.51488     11.39927      2.50989         0.003435     -0.012854     -0.002381
      8.53458      8.56382      7.52173         0.009772      0.021638      0.002807
      4.34214      5.89330      7.54246         0.021848      0.006525     -0.003885
     -1.67756     14.06978      2.48916         0.019762     -0.001544      0.002535
      1.67756      5.89330      2.48916        -0.019788      0.003258      0.002611
      7.69726     14.06978      7.54246        -0.022452     -0.001809     -0.003852
      4.68741     19.06056      7.50496        -0.022462     -0.004972      0.003890
      4.68741     10.88408      2.52665        -0.020117      0.002040     -0.003087
      1.33229     19.06056      2.52665         0.020063     -0.003592     -0.002281
      1.33229     10.88408      7.50496         0.023756     -0.020842      0.003879
      1.49080      2.50162      0.81106        -0.004564      0.009336     -0.000032
      1.49080      7.47992      9.22056        -0.007719     -0.012409      0.003594
      4.52890      2.50162      9.22056        -0.004323      0.004159      0.005917
      4.52890      7.47992      0.81106         0.005173     -0.010669     -0.003930
      1.51905      2.48915      4.20475         0.004729     -0.009618      0.003369
      1.51905      7.49240      5.82686         0.004366      0.007227     -0.003634
      4.50065      2.48915      5.82686        -0.016569     -0.015328     -0.005930
      4.50065      7.49240      4.20475        -0.005627      0.009970      0.003406
     -1.51636      7.48299      0.79905        -0.006433      0.010296      0.005763
      4.50334     12.48009      9.23257        -0.005004     -0.009080     -0.005248
      7.53606      7.48299      9.23257         0.007302     -0.010469     -0.014684
      1.51636     12.48009      0.79905         0.005705     -0.009846      0.005960
     -1.49349      7.48932      4.21676         0.006166     -0.011080     -0.005269
      4.52621     12.47377      5.81486         0.008783      0.011414      0.005273
      7.51319      7.48932      5.81486        -0.006109     -0.031735      0.014573
      1.49349     12.47377      4.21676        -0.005349      0.009164     -0.009428
      1.45812     14.33697      7.50059         0.117742      0.299522      0.004226
      1.46845     15.59054      2.53103        -0.022533     -0.006390     -0.003830
      4.55125     14.35410      2.53103         0.022034      0.009027     -0.003573
      4.55125     15.59054      7.50059         0.004407     -0.015919      0.004810
      7.56110     10.59976      7.54684         0.020192     -0.012767     -0.004852
      1.54140      9.36332      2.48478         0.022853      0.005917      0.003297
     -1.54140     10.59976      2.48478        -0.022556     -0.008725      0.004257
      4.47830      9.36332      7.54684        -0.020737      0.006220     -0.004805
      3.00986     14.97232      9.99166        -0.003003     -0.008058     -0.003917
      3.00984     14.97232      0.03996         0.000816     -0.002495      0.001361
      6.01969      9.98154      5.05576        -0.002440      0.003812      0.001414
      0.00001      9.98154      4.97585         0.000617      0.003332      0.000797
      3.00985     14.97232      5.01581        -0.003043     -0.007750      0.002329
      0.00000      9.98154      0.00000        -0.002363      0.003571      0.000767
      3.00985      4.99077      5.01581         0.000835     -0.002590      0.000675
      0.00000      0.00000      0.00000         0.000559      0.003447     -0.002989
 -----------------------------------------------------------------------------------
    total drift:                                0.000049     -0.000109     -0.000005
```

## Frequencies at the wave vectors that the supercell holds, in THz
